# A pull to the peak of the stress for S13: Ba4Ti3Si3

Its self-consistent runs, the preliminary ones and those for corrections included. Energies and band edges depend on the cutoff and k-points, and different programs and functionals share no zero
| Program | Functional | Cutoff (eV) | Cell | Å³/atom | k-points | Energy (eV) | Pressure (GPa) | Largest force (eV/Å) |
| --- | --- | --- | --- | --- | --- | --- | --- | --- |
| Our DFT code | r2scan+rvv10 | 500 | Ba24Ti18Si18 | 31.385 | 16 | −199676.89869 | −0.000 | 0.0028 |
| Our DFT code | r2scan+rvv10 | 500 | Ba24Ti18Si18 | 31.385 | 16 | −199676.89924 | −0.000 | 0.0031 |
| Our DFT code | r2scan+rvv10 | 500 | Ba24Ti18Si18 | 31.385 | 31 | −199676.90119 | −0.001 | 0.0065 |
| Our DFT code | r2scan+rvv10 | 500 | Ba24Ti18Si18 | 31.521 | 22 | −199676.88586 | 0.017 | 0.0010 |
| Our DFT code | r2scan+rvv10 | 500 | Ba24Ti18Si18 | 31.837 | 22 | −199676.85681 | −0.310 | 0.0006 |
| Our DFT code | r2scan+rvv10 | 500 | Ba24Ti18Si18 | 31.837 | 22 | −199676.86284 | −0.342 | 0.0006 |
| Our DFT code | r2scan+rvv10 | 500 | Ba24Ti18Si18 | 31.520 | 22 | −199676.85569 | 0.035 | 0.0019 |
| Our DFT code | r2scan+rvv10 | 500 | Ba24Ti18Si18 | 31.520 | 22 | −199676.88206 | 0.010 | 0.0006 |
| Our DFT code | r2scan+rvv10 | 500 | Ba24Ti18Si18 | 31.520 | 22 | −199676.88779 | −0.094 | 0.0013 |
| Our DFT code | r2scan+rvv10 | 500 | Ba24Ti18Si18 | 31.456 | 22 | −199676.89686 | −0.031 | 0.0006 |
| Our DFT code | r2scan+rvv10 | 500 | Ba24Ti18Si18 | 31.625 | 22 | −199676.86028 | −0.110 | 0.0013 |
| Our DFT code | r2scan+rvv10 | 500 | Ba24Ti18Si18 | 31.431 | 22 | −199676.87141 | −0.017 | 0.0010 |
| Our DFT code | r2scan+rvv10 | 500 | Ba24Ti18Si18 | 31.430 | 22 | −199676.87145 | −0.015 | 0.0007 |
| Our DFT code | r2scan+rvv10 | 500 | Ba24Ti18Si18 | 31.520 | 22 | −199676.88425 | −0.064 | 0.0005 |
| Our DFT code | r2scan+rvv10 | 500 | Ba24Ti18Si18 | 31.480 | 22 | −199676.88506 | −0.045 | 0.0006 |
| Our DFT code | r2scan+rvv10 | 500 | Ba24Ti18Si18 | 31.493 | 22 | −199676.87485 | −0.052 | 0.0008 |
| Our DFT code | r2scan+rvv10 | 500 | Ba24Ti18Si18 | 31.420 | 22 | −199676.87638 | −0.018 | 0.0012 |
| Our DFT code | r2scan+rvv10 | 500 | Ba24Ti18Si18 | 31.423 | 22 | −199676.87634 | −0.020 | 0.0014 |
